# A search for the easiest hydrolysis for S1: Dy5Al2N3F12

Its self-consistent runs, the preliminary ones and those for corrections included. Energies and band edges depend on the cutoff and k-points, and different programs and functionals share no zero
| Program | Functional | Cutoff (eV) | Cell | Å³/atom | k-points | Energy (eV) | Pressure (GPa) | Largest force (eV/Å) |
| --- | --- | --- | --- | --- | --- | --- | --- | --- |
| VASP | r2scan+rvv10 (spin) | 500 | Al2N2 | 10.408 | 21 | −38.05245 |  | 0.0016 |
| VASP | r2scan+rvv10 | 600 | Al2N2 | 10.348 | 15 | −38.04971 | 0.057 | 0.0006 |
| VASP | r2scan+rvv10 | 600 | Al2N2 | 10.348 | 56 | −38.05494 | 0.065 | 0.0033 |
| VASP | r2scan+rvv10 | 600 | O1H2 | 650.000 | 1 | −15.06425 | −0.002 | 0.0013 |
| VASP | r2scan+rvv10 | 600 | O1H2 | 650.000 | 1 | −15.06426 | −0.002 | 0.0012 |
| VASP | r2scan+rvv10 | 600 | F1H1 | 975.000 | 1 | −9.02222 | 0.001 | 0.0003 |
| VASP | r2scan+rvv10 | 600 | F1H1 | 975.000 | 1 | −9.02222 | 0.001 | 0.0004 |
| VASP | r2scan+rvv10 (spin) | 500 | H12N4 | 7.914 | 8 | −82.50638 |  | 0.1259 |
| VASP | r2scan+rvv10 | 600 | H12N4 | 7.282 | 6 | −82.60072 | −0.082 | 0.0177 |
| VASP | r2scan+rvv10 | 600 | H12N4 | 7.282 | 22 | −82.60153 | −0.387 | 0.0177 |
| VASP | r2scan+rvv10 (spin, 4f in the core) | 500 | Dy12O8F20 | 13.044 | 6 | −659.58943 |  | 0.1198 |
| VASP | r2scan+rvv10 (4f in the core) | 600 | Dy12O8F20 | 12.733 | 4 | −659.60530 | 0.043 | 0.0096 |
| VASP | r2scan+rvv10 (4f in the core) | 600 | Dy12O8F20 | 12.733 | 18 | −659.60610 | −0.007 | 0.0095 |
| VASP | r2scan+rvv10 | 600 | N1H3 | 487.500 | 1 | −20.19734 | −0.005 | 0.0041 |
